# The study of a defect for S3: TlPd2Cl5

Its self-consistent runs, the preliminary ones and those for corrections included. Energies and band edges depend on the cutoff and k-points, and different programs and functionals share no zero. A gap that is reported also takes in k-points off these meshes
| Program | Functional | Cutoff (eV) | Cell | Å³/atom | k-points | Energy (eV) | Band edges on its mesh (eV) | Pressure (GPa) | Largest force (eV/Å) |
| --- | --- | --- | --- | --- | --- | --- | --- | --- | --- |
| Our DFT code | r2scan+rvv10 | 500 | Tl2Pd4Cl10 | 23.811 | 18 | −61688.45669 | 5.4531 6.5808 | 0.016 | 0.0285 |
| Our DFT code | r2scan+rvv10 | 500 | Tl2Pd4Cl10 | 23.782 | 18 | −61688.45722 | 5.4642 6.5903 | 0.000 | 0.0004 |
| Our DFT code | r2scan+rvv10 | 500 | Tl2Pd4Cl10 | 23.782 | 61 | −61688.45729 | 5.4513 6.5390 | 0.000 | 0.0005 |
| Our DFT code | r2scan (the frozen core as stored) | 500 | Tl2Pd4Cl10 | 23.782 | 18 | −61708.16487 | 5.4747 6.6103 | 1.039 | 0.0217 |
| Our DFT code | r2scan (the frozen core as stored) | 500 | Tl2Pd4Cl10 | 23.782 | 61 | −61708.16493 | 5.4620 6.5571 | 1.039 | 0.0218 |
| Our DFT code | r2scan (the frozen core as stored) | 500 | Tl2Pd4Cl10 | 23.782 | 61 | −61708.16493 | 5.4620 6.5571 |  |  |
| Our DFT code | hse06 (the frozen core as stored) | 500 | Tl2Pd4Cl10 | 23.782 | 14 | −61609.12583 | 4.7531 7.0567 |  |  |
| Our DFT code | r2scan (the frozen core as stored) | 500 | Tl2Pd4Cl10 | 23.782 | 31 | −61708.16494 | 5.4705 6.5711 | 1.039 | 0.0218 |
| VASP | r2scan | 330 | Tl2Pd4Cl10 | 23.782 | 31 | −271.26412 |  | 0.721 | 0.0371 |
| VASP | r2scan+rvv10 | 330 | Tl2Pd4Cl10 | 23.782 | 31 | −267.20332 |  | −0.241 | 0.0169 |
| Our DFT code | r2scan | 500 | Tl2Pd4Cl10 | 23.782 | 18 | −61708.18905 | 5.4788 6.6156 | 1.063 | 0.0183 |
| Our DFT code | r2scan | 500 | Tl2Pd4Cl10 | 23.782 | 61 | −61708.18911 | 5.4659 6.5623 | 1.063 | 0.0183 |
| Our DFT code | r2scan | 500 | Tl2Pd4Cl10 | 23.782 | 18 | −61708.18905 | 5.4788 6.6155 |  |  |
| Our DFT code | r2scan | 500 | Tl2Pd4Cl10 | 23.782 | 18 | −61708.18905 | 5.4788 6.6156 |  |  |
| Our DFT code | r2scan | 500 | Tl2Pd4Cl10 | 23.782 | 37 | −61708.18909 | 5.4749 6.6079 |  |  |
| VASP | r2scan+rvv10 | 330 | Pd1 | 14.912 | 120 | −22.69041 |  | −2.333 | 0.0000 |
| VASP | r2scan+rvv10 | 330 | Tl2 | 30.055 | 95 | −105.62551 |  | −1.501 | 0.0000 |
| Our DFT code | r2scan+rvv10 (spin) | 500 | Pd2Cl4 | 23.257 | 22 | −18303.56874 | 5.0838 6.1273 | −1.155 | 0.0108 |
| Our DFT code | r2scan+rvv10 | 500 | Pd2Cl4 | 21.728 | 18 | −18303.60920 | 5.9926 7.0109 | −0.011 | 0.0132 |
| Our DFT code | r2scan+rvv10 | 500 | Pd2Cl4 | 21.670 | 18 | −18303.60955 | 6.0298 7.0424 | −0.006 | 0.0004 |
| Our DFT code | r2scan+rvv10 | 500 | Pd2Cl4 | 21.670 | 88 | −18303.60904 | 6.0059 6.8459 | −0.005 | 0.0012 |
| Our DFT code | r2scan+rvv10 (spin) | 500 | Tl1Pd1Cl3 | 23.754 | 10 | −21692.43192 |  | −0.812 | 0.0000 |
| Our DFT code | r2scan+rvv10 | 500 | Tl1Pd1Cl3 | 23.387 | 14 | −21692.44814 |  | −0.002 | 0.0000 |
| Our DFT code | r2scan+rvv10 (spin) | 420 | Tl1Pd1Cl3 | 23.387 | 19 | −21692.49701 |  | −0.128 | 0.0000 |
| Our DFT code | r2scan+rvv10 | 420 | Tl1Pd1Cl3 | 23.387 | 19 | −21692.49701 |  | −0.132 | 0.0000 |
| Our DFT code | r2scan+rvv10 | 500 | Tl1Pd1Cl3 | 23.387 | 40 | −21692.49567 |  | −0.107 | 0.0000 |
| Our DFT code | r2scan+rvv10 (spin) | 420 | Tl1Pd1Cl3 | 23.387 | 19 | −21692.22885 |  | 0.967 | 0.0000 |
| Our DFT code | r2scan+rvv10 (spin) | 420 | Tl2Pd2Cl6 | 23.387 | 11 | −43385.03591 | 6.2930 6.5017 | 0.411 | 0.0000 |
| Our DFT code | r2scan+rvv10 (spin) | 420 | Tl2Pd2Cl6 | 23.387 | 24 | −43384.99403 |  | −0.127 | 0.0000 |
| Our DFT code | r2scan+rvv10 (spin) | 500 | Tl2Pd2Cl6 | 23.387 | 16 | −43385.05429 | 6.2810 6.5058 | 0.439 | 0.0000 |
| Our DFT code | r2scan+rvv10 (spin) | 500 | Tl2Pd1Cl6 | 26.001 | 8 | −36400.33515 | 3.4445 4.5874 | −0.851 | 0.0266 |
| Our DFT code | r2scan+rvv10 | 500 | Tl2Pd1Cl6 | 25.205 | 4 | −36400.35859 | 3.8140 5.1953 | −0.011 | 0.0381 |
| Our DFT code | r2scan+rvv10 | 500 | Tl2Pd1Cl6 | 25.205 | 16 | −36400.35565 | 3.8738 4.9114 | 0.004 | 0.0380 |

Its other runs
| Program | Run | Functional | Cutoff or basis | Atoms | k-mesh | Charge | Energy (eV) | Levels round the gap (eV) |
| --- | --- | --- | --- | --- | --- | --- | --- | --- |
| VASP | supercell | pbesol | 300 eV | 48 | one point |  | −176.51972 | 2.409 2.461 3.490 3.675 |
| VASP | supercell | pbesol | 300 eV | 47 | one point | -1 | −169.52850 | 2.178 2.242 3.262 3.444 |
| VASP | supercell | pbesol | 300 eV | 47 | one point | +1 | −173.88759 | 1.973 2.042 2.143 3.191 |
| VASP | supercell | pbesol | 300 eV | 47 | one point | +1 | −173.88971 | 1.975 2.040 2.140 3.191 |
| VASP | supercell | pbesol | 300 eV | 47 | one point |  | −171.75206 | 2.046 2.128 3.218 3.387; 2.057 2.132 2.211 3.239 |
| VASP | supercell | pbesol | 300 eV | 47 | one point |  | −171.75209 | 2.049 2.130 3.215 3.383; 2.059 2.136 2.215 3.237 |
| VASP | supercell | r2scan+rvv10 | 330 eV | 48 | one point |  | −801.62147 | 2.499 2.539 3.739 3.913 |
| VASP | supercell | r2scan+rvv10 | 330 eV | 47 | one point | -1 | −743.85875 | 2.199 2.255 3.445 3.621 |
| VASP | supercell distorted for a carrier | pbesol | 300 eV | 47 | one point | -1 | −169.23134 | 2.206 2.745 3.282 3.442 |
| VASP | supercell distorted for a carrier | pbesol | 300 eV | 47 | one point | -1 | −169.18112 | 2.159 2.796 3.271 3.448 |
| VASP | supercell distorted for a carrier | pbesol | 300 eV | 47 | one point | -1 | −169.22146 | 2.171 2.752 3.276 3.452 |
| VASP | supercell distorted for a carrier | pbesol | 300 eV | 47 | one point | -1 | −169.21572 | 2.166 2.766 3.275 3.453 |
| VASP | supercell distorted for a carrier | pbesol | 300 eV | 47 | one point | -1 | −169.16929 | 2.164 2.807 3.275 3.451 |
| VASP | supercell distorted for a carrier | r2scan+rvv10 | 330 eV | 47 | one point | -1 | −743.49895 | 2.220 2.791 3.465 3.615 |
| VASP | supercell distorted for a carrier | r2scan+rvv10 | 330 eV | 47 | one point | -1 | −743.51604 | 2.179 2.818 3.454 3.624 |
| VASP | supercell | pbesol | 300 eV | 47 | one point | -1 | −169.52907 | 2.181 2.243 3.262 3.443 |
| VASP | supercell | pbesol | 300 eV | 47 | one point | -1 | −169.52813 | 2.180 2.249 3.260 3.443 |
